# A search for the easiest hydrolysis for S13: Ba4Ti3Si3

Its self-consistent runs, the preliminary ones and those for corrections included. Energies and band edges depend on the cutoff and k-points, and different programs and functionals share no zero
| Program | Functional | Cutoff (eV) | Cell | Å³/atom | k-points | Energy (eV) | Pressure (GPa) | Largest force (eV/Å) |
| --- | --- | --- | --- | --- | --- | --- | --- | --- |
| VASP | r2scan+rvv10 (spin) | 500 | Ba8Si4 | 38.912 | 6 | −259.13269 |  | 0.0462 |
| VASP | r2scan+rvv10 | 600 | Ba8Si4 | 37.783 | 6 | −259.18493 | 0.032 | 0.0143 |
| VASP | r2scan+rvv10 | 600 | Ba8Si4 | 37.783 | 16 | −259.22692 | 0.014 | 0.0170 |
| VASP | r2scan+rvv10 (spin) | 500 | Ti10Si6 | 15.362 | 9 | −214.09353 |  | 0.0732 |
| VASP | r2scan+rvv10 (spin) | 600 | Ti10Si6 | 15.239 | 9 | −214.31697 | 0.028 | 0.0007 |
| VASP | r2scan+rvv10 (spin) | 600 | Ti10Si6 | 15.239 | 9 | −214.31675 | −0.006 | 0.0008 |
| VASP | r2scan+rvv10 (spin) | 500 | Ti10Si6 | 15.239 | 20 | −214.13847 |  | 0.0245 |
| VASP | r2scan+rvv10 | 500 | Ti10Si6 | 15.239 | 20 | −214.13689 |  | 0.0221 |
| VASP | r2scan+rvv10 | 600 | Ti10Si6 | 15.239 | 30 | −214.30280 | 0.063 | 0.0142 |
| VASP | r2scan+rvv10 | 600 | O1H2 | 650.000 | 1 | −15.06425 | −0.002 | 0.0013 |
| VASP | r2scan+rvv10 | 600 | O1H2 | 650.000 | 1 | −15.06426 | −0.002 | 0.0012 |
| VASP | r2scan+rvv10 | 600 | Si1H4 | 390.000 | 1 | −22.16241 | −0.004 | 0.0018 |
| VASP | r2scan+rvv10 (spin) | 500 | Ba12Si4O4 | 30.690 | 5 | −414.87336 |  | 0.0496 |
| VASP | r2scan+rvv10 | 600 | Ba12Si4O4 | 30.442 | 5 | −414.90415 | 0.022 | 0.0095 |
| VASP | r2scan+rvv10 | 600 | Ba12Si4O4 | 30.442 | 12 | −414.97317 | 0.007 | 0.0262 |
| VASP | r2scan+rvv10 (spin) | 500 | Si6O2Ti10 | 13.495 | 9 | −236.85905 |  | 0.1028 |
| VASP | r2scan+rvv10 | 600 | Si6O2Ti10 | 13.438 | 9 | −236.96049 | 0.035 | 0.0021 |
| VASP | r2scan+rvv10 (spin) | 500 | Si6O2Ti10 | 13.438 | 20 | −236.82092 |  | 0.0192 |
| VASP | r2scan+rvv10 | 500 | Si6O2Ti10 | 13.438 | 20 | −236.82092 |  | 0.0185 |
| VASP | r2scan+rvv10 | 600 | Si6O2Ti10 | 13.438 | 30 | −236.94839 | 0.002 | 0.0127 |
